# A shear to the peak of the stress for S3: TlPd2Cl5

Its self-consistent runs, the preliminary ones and those for corrections included. Energies and band edges depend on the cutoff and k-points, and different programs and functionals share no zero. A gap that is reported also takes in k-points off these meshes
| Program | Functional | Cutoff (eV) | Cell | Å³/atom | k-points | Energy (eV) | Band edges on its mesh (eV) | Pressure (GPa) | Largest force (eV/Å) |
| --- | --- | --- | --- | --- | --- | --- | --- | --- | --- |
| Our DFT code | r2scan+rvv10 | 500 | Tl2Pd4Cl10 | 23.782 | 18 | −61688.45722 | 5.4642 6.5903 | 0.000 | 0.0004 |
| Our DFT code | r2scan+rvv10 | 500 | Tl2Pd4Cl10 | 23.782 | 61 | −61688.45729 | 5.4513 6.5390 | 0.000 | 0.0005 |
| Our DFT code | r2scan+rvv10 | 500 | Tl2Pd4Cl10 | 23.782 | 26 | −61688.45636 | 5.4559 6.5376 | 0.002 | 0.0008 |
| Our DFT code | r2scan+rvv10 | 500 | Tl2Pd4Cl10 | 24.019 | 26 | −61688.45098 | 5.3304 6.4167 | −0.263 | 0.0015 |
| Our DFT code | r2scan+rvv10 | 500 | Tl2Pd4Cl10 | 24.019 | 26 | −61688.45160 | 5.3215 6.4011 | −0.252 | 0.0013 |
| Our DFT code | r2scan+rvv10 | 500 | Tl2Pd4Cl10 | 24.019 | 26 | −61688.45173 | 5.3315 6.4228 | −0.195 | 0.0021 |
| Our DFT code | r2scan+rvv10 | 500 | Tl2Pd4Cl10 | 23.782 | 26 | −61688.45440 | 5.4595 6.5332 | −0.019 | 0.0017 |
| Our DFT code | r2scan+rvv10 | 500 | Tl2Pd4Cl10 | 23.782 | 26 | −61688.45552 | 5.4461 6.5366 | −0.007 | 0.0023 |
| Our DFT code | r2scan+rvv10 | 500 | Tl2Pd4Cl10 | 23.778 | 26 | −61688.45640 | 5.4576 6.5374 | 0.000 | 0.0009 |
| Our DFT code | r2scan+rvv10 | 500 | Tl2Pd4Cl10 | 23.769 | 26 | −61688.44307 | 5.4738 6.5398 | 0.028 | 0.0019 |
| Our DFT code | r2scan+rvv10 | 500 | Tl2Pd4Cl10 | 23.812 | 26 | −61688.44330 | 5.4510 6.5195 | −0.001 | 0.0006 |
| Our DFT code | r2scan+rvv10 | 500 | Tl2Pd4Cl10 | 23.857 | 26 | −61688.40288 | 5.4375 6.5024 | 0.065 | 0.0016 |
| Our DFT code | r2scan+rvv10 | 500 | Tl2Pd4Cl10 | 23.945 | 26 | −61688.40370 | 5.3897 6.4617 | 0.004 | 0.0012 |
| Our DFT code | r2scan+rvv10 | 500 | Tl2Pd4Cl10 | 23.950 | 26 | −61688.40370 | 5.3877 6.4596 | 0.002 | 0.0013 |
| Our DFT code | r2scan+rvv10 | 500 | Tl2Pd4Cl10 | 24.088 | 26 | −61688.34681 | 5.3212 6.4083 | 0.073 | 0.0015 |
| Our DFT code | r2scan+rvv10 | 500 | Tl2Pd4Cl10 | 24.220 | 26 | −61688.34766 | 5.2499 6.3469 | −0.034 | 0.0016 |
| Our DFT code | r2scan+rvv10 | 500 | Tl2Pd4Cl10 | 24.184 | 26 | −61688.34757 | 5.2688 6.3635 | 0.001 | 0.0011 |
| Our DFT code | r2scan+rvv10 | 500 | Tl2Pd4Cl10 | 24.184 | 26 | −61688.34759 | 5.2690 6.3642 | 0.003 | 0.0020 |
| Our DFT code | r2scan+rvv10 | 500 | Tl2Pd4Cl10 | 24.418 | 26 | −61688.28459 | 5.1830 6.2759 | 0.042 | 0.0013 |
| Our DFT code | r2scan+rvv10 | 500 | Tl2Pd4Cl10 | 24.457 | 26 | −61688.28494 | 5.1605 6.2577 | 0.008 | 0.0013 |
| Our DFT code | r2scan+rvv10 | 500 | Tl2Pd4Cl10 | 24.465 | 26 | −61688.28494 | 5.1566 6.2538 | 0.001 | 0.0019 |
| Our DFT code | r2scan+rvv10 | 500 | Tl2Pd4Cl10 | 24.747 | 26 | −61688.22185 | 5.0552 6.1492 | 0.003 | 0.0006 |
| Our DFT code | r2scan+rvv10 | 500 | Tl2Pd4Cl10 | 24.782 | 26 | −61688.22236 | 5.0306 6.1322 | −0.033 | 0.0006 |
| Our DFT code | r2scan+rvv10 | 500 | Tl2Pd4Cl10 | 24.757 | 26 | −61688.22229 | 5.0399 6.1449 | −0.010 | 0.0008 |
| Our DFT code | r2scan+rvv10 | 500 | Tl2Pd4Cl10 | 24.751 | 26 | −61688.22235 | 5.0418 6.1489 | −0.006 | 0.0017 |
| Our DFT code | r2scan+rvv10 | 500 | Tl2Pd4Cl10 | 24.745 | 26 | −61688.22223 | 5.0446 6.1523 | 0.002 | 0.0007 |
| Our DFT code | r2scan+rvv10 | 500 | Tl2Pd4Cl10 | 24.324 | 26 | −61688.31663 | 5.2071 6.3077 | −0.003 | 0.0022 |
| Our DFT code | r2scan+rvv10 | 500 | Tl2Pd4Cl10 | 24.321 | 26 | −61688.31661 | 5.2096 6.3092 | 0.000 | 0.0015 |
| Our DFT code | r2scan+rvv10 | 500 | Tl2Pd4Cl10 | 24.605 | 26 | −61688.25296 | 5.1011 6.2022 | 0.000 | 0.0018 |
| Our DFT code | r2scan+rvv10 | 500 | Tl2Pd4Cl10 | 24.596 | 26 | −61688.25309 | 5.1070 6.2063 | 0.007 | 0.0018 |
| Our DFT code | r2scan+rvv10 | 500 | Tl2Pd4Cl10 | 24.598 | 26 | −61688.25317 | 5.1069 6.2050 | 0.006 | 0.0017 |
| Our DFT code | r2scan+rvv10 | 500 | Tl2Pd4Cl10 | 24.605 | 26 | −61688.25321 | 5.1029 6.2012 | 0.001 | 0.0023 |
